# A search for the first reaction for F2-1: Mn2Zn3Cu2Ni2Cl18

Its self-consistent runs, the preliminary ones and those for corrections included. Energies and band edges depend on the program, functional, cutoff and k-points. VASP's pressures are less well converged than its energies
| Program | Functional | Cutoff (eV) | Cell | Å³/atom | k-points | Energy (eV) | Pressure (GPa) | Largest force (eV/Å) |
| --- | --- | --- | --- | --- | --- | --- | --- | --- |
| VASP | r2scan+rvv10 (spin) | 500 | Cu1Cl2 | 23.128 | 25 | −24.36504 |  | 0.0871 |
| VASP | r2scan+rvv10 (spin) | 600 | Cu1Cl2 | 21.178 | 25 | −24.38651 | 0.010 | 0.0034 |
| VASP | r2scan+rvv10 (spin) | 600 | Cu1Cl2 | 21.162 | 25 | −24.38641 | 0.023 | 0.0008 |
| VASP | r2scan+rvv10 (spin) | 600 | Cu1Cl2 | 21.162 | 138 | −24.38654 | 0.097 | 0.0012 |
| VASP | r2scan+rvv10 | 500 | Cu1Cl2 | 21.162 | 41 | −24.13632 |  | 0.0253 |
| VASP | r2scan+rvv10 (spin) | 500 | Cu1Cl2 | 21.162 | 41 | −24.38835 |  | 0.0020 |
| VASP | r2scan+rvv10 (spin) | 500 | Cu2Cl4 | 21.162 | 34 | −48.74661 |  | 0.0020 |
| VASP | r2scan+rvv10 (spin) | 500 | Cu2Cl4 | 21.162 | 25 | −48.77505 |  | 0.0049 |
| VASP | r2scan+rvv10 (spin) | 500 | Cu2Cl4 | 21.162 | 32 | −48.78575 |  | 0.0073 |
| VASP | r2scan+rvv10 (spin) | 500 | Cu1Cl2 | 21.162 | 60 | −24.38833 |  | 0.0021 |
| VASP | r2scan+rvv10 (spin) | 500 | Cu2Cl4 | 21.162 | 37 | −48.75330 |  | 0.0093 |
| VASP | r2scan+rvv10 (spin) | 500 | Cu1Cl2 | 21.162 | 46 | −24.38836 |  | 0.0016 |
| VASP | r2scan+rvv10 (spin) | 600 | Cu2Cl4 | 21.162 | 58 | −48.78255 | 0.056 | 0.0100 |
| VASP | r2scan+rvv10 (spin) | 500 | Mn1Cl2 | 24.195 | 10 | −32.47869 |  | 0.0380 |
| VASP | r2scan+rvv10 (spin) | 600 | Mn1Cl2 | 22.569 | 8 | −32.50898 | 0.082 | 0.0157 |
| VASP | r2scan+rvv10 (spin) | 600 | Mn1Cl2 | 22.554 | 8 | −32.50902 | −0.001 | 0.0007 |
| VASP | r2scan+rvv10 (spin) | 500 | Mn2Cl4 | 22.554 | 13 | −64.99448 |  | 0.0136 |
| VASP | r2scan+rvv10 (spin) | 500 | Mn1Cl2 | 22.554 | 10 | −32.49601 |  | 0.0039 |
| VASP | r2scan+rvv10 (spin) | 500 | Mn2Cl4 | 22.554 | 8 | −64.99305 |  | 0.0037 |
| VASP | r2scan+rvv10 (spin) | 500 | Mn1Cl2 | 22.554 | 16 | −32.49589 |  | 0.0043 |
| VASP | r2scan+rvv10 (spin) | 500 | Mn2Cl4 | 22.554 | 21 | −64.99572 |  | 0.0138 |
| VASP | r2scan+rvv10 (spin) | 500 | Mn1Cl2 | 22.554 | 20 | −32.49610 |  | 0.0046 |
| VASP | r2scan+rvv10 (spin) | 500 | Mn4Cl8 | 22.554 | 13 | −129.99319 |  | 0.0294 |
| VASP | r2scan+rvv10 (spin) | 600 | Mn1Cl2 | 22.554 | 40 | −32.50901 | 0.148 | 0.0009 |
| VASP | r2scan+rvv10 (spin) | 500 | Ni1Cl2 | 21.144 | 12 | −27.15628 |  | 0.0125 |
| VASP | r2scan+rvv10 (spin) | 600 | Ni1Cl2 | 19.672 | 8 | −27.21132 | −0.010 | 0.0004 |
| VASP | r2scan+rvv10 | 500 | Ni1Cl2 | 19.672 | 12 | −25.72773 |  | 0.2777 |
| VASP | r2scan+rvv10 (spin) | 500 | Ni1Cl2 | 19.672 | 12 | −27.17567 |  | 0.0002 |
| VASP | r2scan+rvv10 (spin) | 500 | Ni2Cl4 | 19.672 | 18 | −54.31034 |  | 0.0279 |
| VASP | r2scan+rvv10 (spin) | 500 | Ni1Cl2 | 19.672 | 14 | −27.17697 |  | 0.0002 |
| VASP | r2scan+rvv10 (spin) | 500 | Ni2Cl4 | 19.672 | 8 | −54.35532 |  | 0.0013 |
| VASP | r2scan+rvv10 (spin) | 500 | Ni1Cl2 | 19.672 | 16 | −27.17627 |  | 0.0001 |
| VASP | r2scan+rvv10 (spin) | 500 | Ni2Cl4 | 19.672 | 21 | −54.31431 |  | 0.0327 |
| VASP | r2scan+rvv10 (spin) | 500 | Ni1Cl2 | 19.672 | 20 | −27.17695 |  | 0.0000 |
| VASP | r2scan+rvv10 (spin) | 500 | Ni4Cl8 | 19.672 | 5 | −108.70873 |  | 0.0063 |
| VASP | r2scan+rvv10 (spin) | 500 | Ni1Cl2 | 19.672 | 17 | −27.17619 |  | 0.0001 |
| VASP | r2scan+rvv10 (spin) | 600 | Ni1Cl2 | 19.672 | 49 | −27.21200 | 0.078 | 0.0010 |
| VASP | r2scan+rvv10 (spin) | 500 | Zn2Cl4 | 25.103 | 9 | −48.35465 |  | 0.0383 |
| VASP | r2scan+rvv10 | 600 | Zn2Cl4 | 23.543 | 6 | −48.38713 | 0.011 | 0.0022 |
| VASP | r2scan+rvv10 | 600 | Zn2Cl4 | 23.543 | 24 | −48.38867 | 0.087 | 0.0029 |
| VASP | r2scan+rvv10 (spin) | 500 | Ni2Cl4 | 21.002 | 14 | −53.88133 |  | 0.4537 |
| VASP | r2scan+rvv10 (spin) | 600 | Ni2Cl4 | 19.612 | 13 | −54.42179 | 0.090 | 0.0096 |
| VASP | r2scan+rvv10 (spin) | 600 | Ni2Cl4 | 19.647 | 12 | −54.42086 | 0.012 | 0.0017 |
| VASP | r2scan+rvv10 | 500 | Ni2Cl4 | 19.647 | 15 | −51.39817 |  | 0.2495 |
| VASP | r2scan+rvv10 (spin) | 500 | Ni2Cl4 | 19.647 | 15 | −54.35224 |  | 0.0032 |
| VASP | r2scan+rvv10 (spin) | 500 | Ni2Cl4 | 19.647 | 15 | −54.31040 |  | 0.0292 |
| VASP | r2scan+rvv10 (spin) | 500 | Ni4Cl8 | 19.647 | 11 | −108.63902 |  | 0.0171 |
| VASP | r2scan+rvv10 (spin) | 500 | Ni2Cl4 | 19.647 | 18 | −54.35334 |  | 0.0021 |
| VASP | r2scan+rvv10 (spin) | 500 | Ni4Cl8 | 19.647 | 10 | −108.71392 |  | 0.0002 |
| VASP | r2scan+rvv10 (spin) | 500 | Ni2Cl4 | 19.647 | 18 | −54.35302 |  | 0.0032 |
| VASP | r2scan+rvv10 (spin) | 600 | Ni4Cl8 | 19.535 | 6 | −108.85327 | 0.022 | 0.0025 |
| VASP | r2scan+rvv10 (spin) | 600 | Ni2Cl4 | 19.647 | 52 | −54.42253 | 0.051 | 0.0028 |
| VASP | r2scan+rvv10 (spin) | 500 | Ni2Cl4 | 21.002 | 39 | −53.88188 |  | 0.4531 |
| VASP | r2scan+rvv10 (spin) | 500 | Ni2Cl4 | 21.002 | 39 | −53.84478 |  | 0.4427 |
| VASP | r2scan+rvv10 (spin) | 500 | Ni4Cl8 | 21.002 | 21 | −107.77174 |  | 0.4533 |
| VASP | r2scan+rvv10 (spin) | 500 | Ni2Cl4 | 21.002 | 39 | −53.88163 |  | 0.4532 |
| VASP | r2scan+rvv10 (spin) | 500 | Zn12Cl24 | 26.457 | 4 | −289.82861 |  | 0.0721 |
| VASP | r2scan+rvv10 | 600 | Zn12Cl24 | 23.896 | 3 | −290.23111 | 0.047 | 0.0148 |
| VASP | r2scan+rvv10 | 600 | Zn12Cl24 | 23.896 | 11 | −290.23550 | 0.094 | 0.0148 |
| VASP | r2scan+rvv10 (spin) | 500 | Mn2Ni1Cl6 | 24.417 | 12 | −91.94048 |  | 0.0284 |
| VASP | r2scan+rvv10 (spin) | 600 | Mn2Ni1Cl6 | 21.600 | 9 | −92.13136 | 0.018 | 0.0111 |
| VASP | r2scan+rvv10 (spin) | 600 | Mn2Ni1Cl6 | 21.564 | 9 | −92.13244 | 0.001 | 0.0052 |
| VASP | r2scan+rvv10 (spin) | 500 | Mn2Ni1Cl6 | 21.564 | 9 | −92.07556 |  | 0.0645 |
| VASP | r2scan+rvv10 (spin) | 500 | Mn2Ni1Cl6 | 21.564 | 9 | −92.06991 |  | 0.0104 |
| VASP | r2scan+rvv10 (spin) | 500 | Mn2Ni1Cl6 | 21.564 | 9 | −92.06835 |  | 0.0238 |
| VASP | r2scan+rvv10 (spin) | 500 | Mn4Ni2Cl12 | 21.564 | 10 | −184.13516 |  | 0.0353 |
| VASP | r2scan+rvv10 (spin) | 500 | Mn2Ni1Cl6 | 21.564 | 13 | −92.07008 |  | 0.0103 |
| VASP | r2scan+rvv10 (spin) | 600 | Mn2Ni1Cl6 | 21.564 | 36 | −92.13940 | 0.052 | 0.0523 |
| VASP | r2scan+rvv10 (spin) | 500 | Mn2Ni1Cl6 | 24.417 | 20 | −91.94127 |  | 0.0288 |
| VASP | r2scan+rvv10 (spin) | 500 | Mn2Ni1Cl6 | 24.417 | 20 | −91.94570 |  | 0.0640 |
| VASP | r2scan+rvv10 (spin) | 500 | Mn2Ni1Cl6 | 24.417 | 20 | −91.93952 |  | 0.0366 |
| VASP | r2scan+rvv10 (spin) | 500 | Cu1Pt3 | 14.472 | 21 | −164.24771 |  | 0.0000 |
| VASP | r2scan+rvv10 | 600 | Cu1Pt3 | 14.317 | 30 | −164.24999 | −0.086 | 0.0000 |
| VASP | r2scan+rvv10 (spin) | 500 | Cu1Pt3 | 14.317 | 74 | −164.25405 |  | 0.0000 |
| VASP | r2scan+rvv10 | 500 | Cu1Pt3 | 14.317 | 74 | −164.25406 |  | 0.0000 |
| VASP | r2scan+rvv10 | 600 | Cu1Pt3 | 14.317 | 336 | −164.26111 | 0.138 | 0.0000 |
| VASP | r2scan+rvv10 | 600 | Cu1Pt3 | 14.327 | 336 | −164.26664 | −0.020 | 0.0000 |
| VASP | r2scan+rvv10 (spin) | 500 | Mn3Cu1Cl8 | 24.711 | 7 | −121.44918 |  | 0.0552 |
| VASP | r2scan+rvv10 (spin) | 600 | Mn3Cu1Cl8 | 21.930 | 10 | −121.66032 | −0.077 | 0.0103 |
| VASP | r2scan+rvv10 (spin) | 600 | Mn3Cu1Cl8 | 21.846 | 10 | −121.66045 | 0.017 | 0.0035 |
| VASP | r2scan+rvv10 (spin) | 500 | Mn3Cu1Cl8 | 21.846 | 21 | −121.65394 |  | 0.0409 |
| VASP | r2scan+rvv10 (spin) | 500 | Mn3Cu1Cl8 | 21.846 | 21 | −121.61820 |  | 0.0291 |
| VASP | r2scan+rvv10 (spin) | 500 | Mn3Cu1Cl8 | 21.846 | 21 | −121.62725 |  | 0.0353 |
| VASP | r2scan+rvv10 (spin) | 500 | Mn3Cu1Cl8 | 21.846 | 31 | −121.61756 |  | 0.0405 |
| VASP | r2scan+rvv10 (spin) | 500 | Mn3Cu1Cl8 | 21.846 | 21 | −121.60996 |  | 0.0196 |
| VASP | r2scan+rvv10 (spin) | 500 | Mn6Cu2Cl16 | 21.846 | 12 | −243.30207 |  | 0.0651 |
| VASP | r2scan+rvv10 (spin) | 500 | Mn3Cu1Cl8 | 21.846 | 21 | −121.61896 |  | 0.0222 |
| VASP | r2scan+rvv10 (spin) | 600 | Mn3Cu1Cl8 | 21.846 | 57 | −121.69288 | 0.049 | 0.0404 |
| VASP | r2scan+rvv10 (spin) | 500 | Mn3Cu1Cl8 | 24.711 | 17 | −121.44472 |  | 0.0453 |
| VASP | r2scan+rvv10 (spin) | 500 | Mn3Cu1Cl8 | 24.711 | 17 | −121.42667 |  | 0.0512 |
| VASP | r2scan+rvv10 (spin) | 500 | Mn3Cu1Cl8 | 24.711 | 17 | −121.45276 |  | 0.0476 |
| VASP | r2scan+rvv10 (spin) | 500 | Mn3Cu1Cl8 | 24.711 | 17 | −121.47673 |  | 0.0611 |
| VASP | r2scan+rvv10 (spin) | 500 | Cl12Ni2Pt2 | 24.928 | 6 | −209.35441 |  | 0.0289 |
| VASP | r2scan+rvv10 (spin) | 600 | Cl12Ni2Pt2 | 22.116 | 4 | −209.69769 | −0.047 | 0.0008 |
| VASP | r2scan+rvv10 (spin) | 600 | Cl12Ni2Pt2 | 21.984 | 4 | −209.69839 | 0.003 | 0.0008 |
| VASP | r2scan+rvv10 | 500 | Cl12Ni2Pt2 | 21.984 | 6 | −206.51288 |  | 0.1457 |
| VASP | r2scan+rvv10 (spin) | 500 | Cl12Ni2Pt2 | 21.984 | 6 | −209.60886 |  | 0.0040 |
| VASP | r2scan+rvv10 (spin) | 500 | Cl12Ni2Pt2 | 21.984 | 6 | −209.61360 |  | 0.0061 |
| VASP | r2scan+rvv10 (spin) | 500 | Cl24Ni4Pt4 | 21.984 | 10 | −419.22390 |  | 0.0070 |
| VASP | r2scan+rvv10 (spin) | 500 | Cl12Ni2Pt2 | 21.984 | 8 | −209.60847 |  | 0.0039 |
| VASP | r2scan+rvv10 (spin) | 600 | Cl12Ni2Pt2 | 21.984 | 12 | −209.71068 | 0.078 | 0.0055 |
| VASP | r2scan+rvv10 (spin) | 500 | Cl12Ni2Pt2 | 24.928 | 9 | −209.35520 |  | 0.0292 |
| VASP | r2scan+rvv10 (spin) | 500 | Cl12Ni2Pt2 | 24.928 | 9 | −209.35597 |  | 0.0269 |
| VASP | r2scan+rvv10 (spin) | 500 | Cl24Ni4Pt4 | 24.928 | 11 | −418.71339 |  | 0.0264 |
| VASP | r2scan+rvv10 (spin) | 500 | Mn1Cl2 | 24.153 | 12 | −32.47800 |  | 0.0314 |
| VASP | r2scan+rvv10 (spin) | 600 | Mn1Cl2 | 22.518 | 12 | −32.50742 | 0.054 | 0.0186 |
| VASP | r2scan+rvv10 (spin) | 600 | Mn1Cl2 | 22.508 | 12 | −32.50737 | −0.003 | 0.0010 |
| VASP | r2scan+rvv10 (spin) | 500 | Mn2Cl4 | 22.508 | 13 | −64.99247 |  | 0.0132 |
| VASP | r2scan+rvv10 (spin) | 500 | Mn1Cl2 | 22.508 | 14 | −32.49392 |  | 0.0041 |
| VASP | r2scan+rvv10 (spin) | 500 | Mn1Cl2 | 22.508 | 12 | −32.49305 |  | 0.0042 |
| VASP | r2scan+rvv10 (spin) | 500 | Mn2Cl4 | 22.508 | 7 | −64.98949 |  | 0.0034 |
| VASP | r2scan+rvv10 (spin) | 500 | Mn2Cl4 | 22.508 | 16 | −64.99250 |  | 0.0136 |
| VASP | r2scan+rvv10 (spin) | 600 | Mn1Cl2 | 22.508 | 40 | −32.50825 | 0.138 | 0.0011 |
| VASP | r2scan+rvv10 (spin) | 500 | Cu1Pt7 | 14.905 | 8 | −368.43885 |  | 0.0000 |
| VASP | r2scan+rvv10 | 600 | Cu1Pt7 | 14.704 | 8 | −368.50083 | 0.031 | 0.0000 |
| VASP | r2scan+rvv10 (spin) | 500 | Cu1Pt7 | 14.704 | 16 | −368.63974 |  | 0.0000 |
| VASP | r2scan+rvv10 | 500 | Cu1Pt7 | 14.704 | 16 | −368.63974 |  | 0.0000 |
| VASP | r2scan+rvv10 | 600 | Cu1Pt7 | 14.704 | 20 | −368.71962 | 0.311 | 0.0000 |
| VASP | r2scan+rvv10 (spin) | 500 | Cl6Pt1Zn1 | 24.445 | 10 | −101.75196 |  | 0.1248 |
| VASP | r2scan+rvv10 | 600 | Cl6Pt1Zn1 | 22.897 | 10 | −101.81195 | 0.002 | 0.0031 |
| VASP | r2scan+rvv10 | 600 | Cl6Pt1Zn1 | 22.897 | 39 | −101.81153 | 0.099 | 0.0039 |
